# Powder patterns and thermal motion: Ba3Ta4Ga13, polymorph S6

DFT here is VASP in r²SCAN+rVV10.

Ba3Ta4Ga13 is treated as an alloy, with no charges.

Conventional cell of polymorph S6 in DFT, without thermal expansion
| Space group | a (Å) | b | c | α (°) | β | γ |
| --- | --- | --- | --- | --- | --- | --- |
| Cm | 74.337 | 5.872 | 3.860 | 90.0 | 90.0 | 90.0 |

Its highest X-ray peaks from 2θ = 3.1° to 70°, simulated for a wavelength of 1.5406 Å and lines 0.12° wide, each given by the reflection that adds the most at its top, and how far the learned potential's own cell would shift that
| h k l | d (Å) | 2θ (°) | Peak's height (highest = 100) | Shift in 2θ (°) |
| --- | --- | --- | --- | --- |
| 4 0 0 | 18.584 | 4.75 | 100 | −0.02 |
| 8 0 0 | 9.292 | 9.51 | 16 | −0.03 |
| 20 0 1 | 2.677 | 33.44 | 11 | −0.12 |
| 24 0 1 | 2.416 | 37.19 | 11 | −0.13 |
| 0 2 1 | 2.337 | 38.49 | 21 | −0.20 |
| 0 0 2 | 1.930 | 47.04 | 10 | −0.16 |

Limits and warnings
Texture, absorption, anomalous scattering and diffuse scattering are left out.
No thermal factors or expansion could be calculated for S6, since too many of its interpolated phonons in the learned potential are imaginary.


DFT did not finish relaxing S6, so its peaks' angles, and their shifts in the learned potential's cell, are for a cell that isn't
  at DFT's minimum.